# A search for the easiest hydrolysis for F1-1: TaBi6SbF40

Its self-consistent runs, the preliminary ones and those for corrections included. Energies and band edges depend on the cutoff and k-points, and different programs and functionals share no zero
| Program | Functional | Cutoff (eV) | Cell | Å³/atom | k-points | Energy (eV) | Pressure (GPa) | Largest force (eV/Å) |
| --- | --- | --- | --- | --- | --- | --- | --- | --- |
| VASP | r2scan+rvv10 (spin) | 500 | Bi1F5 | 15.939 | 9 | −83.63729 |  | 0.0761 |
| VASP | r2scan+rvv10 | 600 | Bi1F5 | 14.090 | 9 | −83.69603 | −0.001 | 0.0054 |
| VASP | r2scan+rvv10 | 600 | Bi1F5 | 14.090 | 42 | −83.69678 | −0.023 | 0.0066 |
| VASP | r2scan+rvv10 (spin) | 500 | Ta4F20 | 15.264 | 8 | −342.43055 |  | 0.1129 |
| VASP | r2scan+rvv10 | 600 | Ta4F20 | 13.170 | 6 | −342.61875 | 0.037 | 0.0052 |
| VASP | r2scan+rvv10 | 600 | Ta4F20 | 13.170 | 24 | −342.61932 | 0.049 | 0.0048 |
| VASP | r2scan+rvv10 (spin) | 500 | Sb3Bi1F20 | 15.453 | 8 | −245.15106 |  | 0.1568 |
| VASP | r2scan+rvv10 | 600 | Sb3Bi1F20 | 13.288 | 6 | −245.37985 | 0.013 | 0.0089 |
| VASP | r2scan+rvv10 | 600 | Sb3Bi1F20 | 13.320 | 6 | −245.38111 | −0.036 | 0.0146 |
| VASP | r2scan+rvv10 | 600 | Sb3Bi1F20 | 13.320 | 24 | −245.38088 | −0.080 | 0.0149 |
| VASP | r2scan+rvv10 | 600 | O1H2 | 650.000 | 1 | −15.06425 | −0.002 | 0.0013 |
| VASP | r2scan+rvv10 | 600 | O1H2 | 650.000 | 1 | −15.06427 | −0.002 | 0.0012 |
| VASP | r2scan+rvv10 | 600 | F1H1 | 975.000 | 1 | −9.02222 | 0.001 | 0.0003 |
| VASP | r2scan+rvv10 | 600 | F1H1 | 975.000 | 1 | −9.02222 | 0.001 | 0.0004 |
| VASP | r2scan+rvv10 (spin) | 500 | Bi4F12 | 13.817 | 10 | −307.77685 |  | 0.0333 |
| VASP | r2scan+rvv10 | 600 | Bi4F12 | 13.250 | 9 | −307.81409 | −0.004 | 0.0356 |
| VASP | r2scan+rvv10 | 600 | Bi4F12 | 13.240 | 9 | −307.81113 | 0.097 | 0.0050 |
| VASP | r2scan+rvv10 | 600 | Bi4F12 | 13.240 | 24 | −307.81214 | 0.005 | 0.0054 |
| VASP | r2scan+rvv10 (spin) | 500 | Sb2Bi2F16 | 14.417 | 14 | −262.16200 |  | 0.1625 |
| VASP | r2scan+rvv10 | 600 | Sb2Bi2F16 | 14.299 | 7 | −262.17022 | 0.084 | 0.0365 |
| VASP | r2scan+rvv10 | 600 | Sb2Bi2F16 | 14.299 | 38 | −262.17057 | 0.078 | 0.0385 |
| VASP | r2scan+rvv10 (spin) | 500 | Bi1H7F12 | 11.310 | 10 | −150.51924 |  | 0.1646 |
| VASP | r2scan+rvv10 | 600 | Bi1H7F12 | 10.154 | 7 | −150.60678 | −0.004 | 0.0054 |
| VASP | r2scan+rvv10 | 600 | Bi1H7F12 | 10.154 | 32 | −150.60844 | −0.093 | 0.0041 |
| VASP | r2scan+rvv10 (spin) | 500 | Ta2Bi2F16 | 15.062 | 10 | −325.03371 |  | 0.0882 |
| VASP | r2scan+rvv10 | 600 | Ta2Bi2F16 | 14.572 | 6 | −325.02442 | 0.009 | 0.0052 |
| VASP | r2scan+rvv10 | 600 | Ta2Bi2F16 | 14.572 | 26 | −325.02580 | −0.016 | 0.0052 |
| VASP | r2scan+rvv10 (spin) | 500 | Sb1H7F12 | 10.900 | 10 | −120.78759 |  | 1.0289 |
| VASP | r2scan+rvv10 | 600 | Sb1H7F12 | 9.833 | 7 | −121.08898 | −0.063 | 0.0138 |
| VASP | r2scan+rvv10 | 600 | Sb1H7F12 | 9.833 | 33 | −121.09019 | −0.070 | 0.0152 |
| VASP | r2scan+rvv10 (spin) | 500 | Sb4O8F24 | 14.534 | 4 | −259.31212 |  | 0.5195 |
| VASP | r2scan+rvv10 (spin) | 600 | Sb4O8F24 | 12.866 | 3 | −259.89571 | −0.019 | 0.0073 |
| VASP | r2scan+rvv10 | 500 | Sb4O8F24 | 12.866 | 4 | −244.87349 |  | 5.7795 |
| VASP | r2scan+rvv10 (spin) | 500 | Sb4O8F24 | 12.866 | 4 | −259.98017 |  | 0.0086 |
| VASP | r2scan+rvv10 (spin) | 500 | Sb4O8F24 | 12.866 | 8 | −255.93954 |  | 0.9815 |
| VASP | r2scan+rvv10 (spin) | 500 | Sb4O8F24 | 12.866 | 4 | −254.96963 |  | 0.9594 |
| VASP | r2scan+rvv10 (spin) | 500 | Sb4O8F24 | 12.866 | 8 | −259.95814 |  | 0.0103 |
| VASP | r2scan+rvv10 | 600 | Sb4O8F24 | 13.109 | 3 | −274.33107 | −0.024 | 0.0037 |
| VASP | r2scan+rvv10 | 600 | Sb4O8F24 | 13.128 | 4 | −274.33253 | −0.024 | 0.0036 |
| VASP | r2scan+rvv10 | 600 | Sb4O8F24 | 13.128 | 11 | −274.33351 | −0.048 | 0.0015 |
| VASP | r2scan+rvv10 (spin) | 600 | Sb4O8F24 | 12.866 | 8 | −259.89457 | 0.059 | 0.0069 |
| VASP | r2scan+rvv10 (spin) | 500 | Sb4O8F24 | 13.128 | 4 | −276.23648 |  | 0.2633 |
| VASP | r2scan+rvv10 (spin) | 500 | Sb4O8F24 | 13.128 | 8 | −276.85094 |  | 0.5506 |
| VASP | r2scan+rvv10 (spin) | 600 | Sb4O8F24 | 13.233 | 8 | −277.53777 | −0.012 | 0.0023 |
| VASP | r2scan+rvv10 (spin) | 600 | Sb4O8F24 | 13.233 | 12 | −277.53851 | −0.058 | 0.0031 |
